# Self-consistent phonons for F1-1: ErCrInO5

Its self-consistent runs, the preliminary ones and those for corrections included. Energies and band edges depend on the cutoff and k-points, and different programs and functionals share no zero
| Program | Functional | Cutoff (eV) | Cell | Å³/atom | k-points | Energy (eV) | Pressure (GPa) | Largest force (eV/Å) |
| --- | --- | --- | --- | --- | --- | --- | --- | --- |
| Our DFT code | pbesol (spin, 4f in the core) | 500 | Er4In4Cr4O20 | 11.848 | 10 | −79953.44565 | −0.450 | 0.3047 |
| Our DFT code | pbesol (spin, 4f in the core) | 500 | Er4In4Cr4O20 | 11.829 | 30 | −79953.46993 | −0.010 | 0.0097 |
| Our DFT code | pbesol (spin, 4f in the core) | 500 | Er4In4Cr4O20 | 11.829 | 54 | −79953.46991 | −0.010 | 0.0097 |
| Our DFT code | pbesol (spin, 4f in the core) | 500 | Er4In4Cr4O20 | 11.829 | 40 | −79953.46713 | −0.029 | 0.1097 |
| Our DFT code | pbesol (spin, 4f in the core) | 500 | Er8In8Cr8O40 | 11.914 | 20 | −159903.79825 | 0.267 | 2.3536 |
| Our DFT code | pbesol (spin, 4f in the core) | 500 | Er8In8Cr8O40 | 11.914 | 20 | −159904.03121 | −0.686 | 3.0608 |
| Our DFT code | pbesol (spin, 4f in the core) | 500 | Er8In8Cr8O40 | 11.914 | 20 | −159904.29855 | −0.914 | 2.2510 |
| Our DFT code | pbesol (spin, 4f in the core) | 500 | Er8In8Cr8O40 | 11.914 | 20 | −159903.90144 | −0.403 | 2.8073 |
| Our DFT code | pbesol (spin, 4f in the core) | 500 | Er8In8Cr8O40 | 11.914 | 20 | −159903.91025 | 0.102 | 2.4857 |
| Our DFT code | pbesol (spin, 4f in the core) | 500 | Er8In8Cr8O40 | 11.914 | 20 | −159904.20266 | −0.097 | 2.1111 |
| Our DFT code | pbesol (spin, 4f in the core) | 500 | Er8In8Cr8O40 | 11.914 | 20 | −159904.38943 | −0.441 | 1.9753 |
| Our DFT code | pbesol (spin, 4f in the core) | 500 | Er8In8Cr8O40 | 11.914 | 20 | −159904.65858 | −0.828 | 2.4946 |
| Our DFT code | pbesol (spin, 4f in the core) | 500 | Er8In8Cr8O40 | 11.914 | 20 | −159903.40483 | 0.943 | 2.9286 |
| Our DFT code | pbesol (spin, 4f in the core) | 500 | Er8In8Cr8O40 | 11.914 | 20 | −159903.97396 | −0.183 | 2.5776 |
| Our DFT code | pbesol (spin, 4f in the core) | 500 | Er8In8Cr8O40 | 11.914 | 20 | −159903.88140 | 0.676 | 3.0744 |
| Our DFT code | pbesol (spin, 4f in the core) | 500 | Er8In8Cr8O40 | 11.914 | 20 | −159904.03980 | −0.137 | 2.1058 |
| Our DFT code | pbesol (spin, 4f in the core) | 500 | Er8In8Cr8O40 | 11.914 | 20 | −159903.88915 | −0.825 | 2.7231 |
| Our DFT code | pbesol (spin, 4f in the core) | 500 | Er8In8Cr8O40 | 11.914 | 20 | −159903.77688 | −0.136 | 2.8572 |
